# A search for the first reaction for F3-1: YbVPSe2NO13

Its self-consistent runs, the preliminary ones and those for corrections included. Energies and band edges depend on the cutoff and k-points, and different programs and functionals share no zero
| Program | Functional | Cutoff (eV) | Cell | Å³/atom | k-points | Energy (eV) | Pressure (GPa) | Largest force (eV/Å) |
| --- | --- | --- | --- | --- | --- | --- | --- | --- |
| VASP | r2scan+rvv10 (spin) | 500 | Se8O16 | 15.414 | 7 | −223.52324 |  | 0.1769 |
| VASP | r2scan+rvv10 | 600 | Se8O16 | 14.462 | 5 | −223.63395 | 0.028 | 0.0123 |
| VASP | r2scan+rvv10 | 600 | Se8O16 | 14.462 | 12 | −223.63981 | 0.015 | 0.0177 |
| VASP | r2scan+rvv10 (spin) | 500 | V4N12O40 | 12.907 | 5 | −446.52549 |  | 1.1079 |
| VASP | r2scan+rvv10 | 600 | V4N12O40 | 12.231 | 4 | −447.01261 | −0.074 | 0.0337 |
| VASP | r2scan+rvv10 | 600 | V4N12O40 | 12.231 | 15 | −447.01324 | −0.182 | 0.0351 |
| VASP | r2scan+rvv10 (spin) | 500 | Yb2P2O8 | 11.433 | 9 | −170.47755 |  | 0.0409 |
| VASP | r2scan+rvv10 (spin) | 600 | Yb2P2O8 | 11.539 | 13 | −170.53058 | −0.226 | 0.0017 |
| VASP | r2scan+rvv10 | 500 | Yb2P2O8 | 11.539 | 18 | −169.64162 |  | 0.0895 |
| VASP | r2scan+rvv10 (spin) | 500 | Yb2P2O8 | 11.539 | 18 | −170.47937 |  | 0.0200 |
| VASP | r2scan+rvv10 (spin) | 500 | Yb2P2O8 | 11.539 | 18 | −170.44489 |  | 0.0644 |
| VASP | r2scan+rvv10 (spin) | 500 | Yb4P4O16 | 11.539 | 23 | −341.92219 |  | 0.1744 |
| VASP | r2scan+rvv10 (spin) | 500 | Yb2P2O8 | 11.539 | 22 | −170.45830 |  | 0.0554 |
| VASP | r2scan+rvv10 (spin) | 500 | Yb4P4O16 | 11.539 | 18 | −341.31898 |  | 0.2197 |
| VASP | r2scan+rvv10 (spin) | 500 | Yb2P2O8 | 11.539 | 17 | −170.45921 |  | 0.0581 |
| VASP | r2scan+rvv10 (spin) | 500 | Yb4P4O16 | 11.539 | 23 | −341.33328 |  | 0.2199 |
| VASP | r2scan+rvv10 (spin) | 500 | Yb2P2O8 | 11.537 | 18 | −170.88971 |  | 0.8649 |
| VASP | r2scan+rvv10 (spin) | 500 | Yb2P2O8 | 11.539 | 13 | −170.47955 |  | 0.0193 |
| VASP | r2scan+rvv10 (spin) | 500 | Yb2P2O8 | 11.537 | 18 | −170.61667 |  | 0.1319 |
| VASP | r2scan+rvv10 (spin) | 500 | Yb2P2O8 | 11.537 | 18 | −170.62223 |  | 1.0166 |
| VASP | r2scan+rvv10 (spin) | 500 | Yb2P2O8 | 11.537 | 18 | −170.96062 |  | 0.1716 |
| VASP | r2scan+rvv10 (spin) | 600 | Yb2P2O8 | 11.454 | 11 | −170.73038 | 0.022 | 0.0114 |
| VASP | r2scan+rvv10 (spin) | 600 | Yb2P2O8 | 11.454 | 30 | −170.73061 | 0.032 | 0.0116 |
| VASP | r2scan+rvv10 (spin) | 500 | Yb2P2O8 | 11.454 | 18 | −170.92429 |  | 0.4986 |
| VASP | r2scan+rvv10 (spin) | 500 | Yb2P2O8 | 11.454 | 18 | −170.67886 |  | 0.0282 |
| VASP | r2scan+rvv10 (spin) | 500 | Yb4P4O16 | 11.454 | 12 | −341.35345 |  | 0.0280 |
| VASP | r2scan+rvv10 (spin) | 500 | Yb2P2O8 | 11.454 | 17 | −170.68094 |  | 0.0262 |
| VASP | r2scan+rvv10 (spin) | 500 | Yb4P4O16 | 11.454 | 14 | −341.91514 |  | 0.2074 |
| VASP | r2scan+rvv10 (spin) | 600 | Yb4P4O16 | 11.451 | 8 | −342.03064 | 0.131 | 0.0205 |
| VASP | r2scan+rvv10 (spin) | 500 | V8Se8O36 | 13.667 | 5 | −536.33829 |  | 0.9988 |
| VASP | r2scan+rvv10 | 600 | V8Se8O36 | 12.947 | 4 | −536.77499 | 0.012 | 0.0048 |
| VASP | r2scan+rvv10 | 600 | V8Se8O36 | 12.947 | 14 | −536.77583 | 0.014 | 0.0055 |
| VASP | r2scan+rvv10 (spin) | 500 | Au4O6 | 13.332 | 12 | −233.86840 |  | 0.1084 |
| VASP | r2scan+rvv10 | 600 | Au4O6 | 12.980 | 10 | −233.91433 | 0.123 | 0.0070 |
| VASP | r2scan+rvv10 | 600 | Au4O6 | 12.980 | 44 | −233.91465 | 0.136 | 0.0080 |
| VASP | r2scan+rvv10 (spin) | 500 | N6O12 | 13.943 | 4 | −126.93005 |  | 0.2889 |
| VASP | r2scan+rvv10 | 600 | N6O12 | 12.153 | 4 | −127.19616 | 0.094 | 0.0228 |
| VASP | r2scan+rvv10 | 600 | N6O12 | 12.153 | 11 | −127.19592 | −0.113 | 0.0236 |
| VASP | r2scan+rvv10 (spin) | 500 | Se8Au4O22 | 15.499 | 6 | −458.30201 |  | 0.2044 |
| VASP | r2scan+rvv10 | 600 | Se8Au4O22 | 14.607 | 6 | −458.47842 | −0.015 | 0.0172 |
| VASP | r2scan+rvv10 | 600 | Se8Au4O22 | 14.607 | 20 | −458.47849 | 0.011 | 0.0184 |
| VASP | r2scan+rvv10 (spin) | 500 | Au4O4 | 14.820 | 18 | −221.64426 |  | 0.1563 |
| VASP | r2scan+rvv10 | 600 | Au4O4 | 14.390 | 18 | −221.69583 | 0.017 | 0.0247 |
| VASP | r2scan+rvv10 | 600 | Au4O4 | 14.390 | 64 | −221.69417 | 0.043 | 0.0256 |
| VASP | r2scan+rvv10 | 600 | Au4O4 | 14.390 | 53 | −221.69469 | 0.040 | 0.0261 |
| VASP | r2scan+rvv10 (spin) | 500 | Au2N10O28 | 13.861 | 6 | −358.81233 |  | 0.7346 |
| VASP | r2scan+rvv10 | 600 | Au2N10O28 | 12.130 | 4 | −359.50422 | 0.054 | 0.0229 |
| VASP | r2scan+rvv10 | 600 | Au2N10O28 | 12.188 | 4 | −359.50468 | −0.090 | 0.0199 |
| VASP | r2scan+rvv10 | 600 | Au2N10O28 | 12.188 | 20 | −359.50494 | −0.269 | 0.0185 |
| VASP | r2scan+rvv10 (spin) | 500 | Se4Au4O14 | 15.173 | 8 | −345.93229 |  | 0.1629 |
| VASP | r2scan+rvv10 | 600 | Se4Au4O14 | 14.299 | 6 | −346.09167 | −0.082 | 0.0038 |
| VASP | r2scan+rvv10 | 600 | Se4Au4O14 | 14.299 | 22 | −346.09344 | −0.046 | 0.0041 |
| VASP | r2scan+rvv10 (spin) | 500 | V8Se12O44 | 13.861 | 4 | −648.14476 |  | 1.1812 |
| VASP | r2scan+rvv10 | 600 | V8Se12O44 | 13.383 | 3 | −648.58981 | 0.015 | 0.0076 |
| VASP | r2scan+rvv10 | 600 | V8Se12O44 | 13.383 | 10 | −648.59367 | −0.032 | 0.0050 |
| VASP | r2scan+rvv10 (spin) | 500 | V4O10 | 18.057 | 10 | −154.86700 |  | 1.0012 |
| VASP | r2scan+rvv10 | 600 | V4O10 | 12.307 | 6 | −155.91005 | −0.073 | 0.0122 |
| VASP | r2scan+rvv10 | 600 | V4O10 | 12.336 | 8 | −155.91168 | −0.086 | 0.0081 |
| VASP | r2scan+rvv10 | 600 | V4O10 | 12.336 | 33 | −155.91148 | 0.004 | 0.0075 |
